# A search for the first decomposition for S6: CoSn4S2N2O12

Its self-consistent runs, the preliminary ones and those for corrections included. Energies and band edges depend on the cutoff and k-points, and different programs and functionals share no zero
| Program | Functional | Cutoff (eV) | Cell | Å³/atom | k-points | Energy (eV) | Pressure (GPa) | Largest force (eV/Å) |
| --- | --- | --- | --- | --- | --- | --- | --- | --- |
| VASP | r2scan+rvv10 (spin) | 500 | N4 | 22.291 | 15 | −36.05273 |  | 0.8849 |
| VASP | r2scan+rvv10 | 600 | N4 | 20.298 | 9 | −36.10098 | 0.019 | 0.0264 |
| VASP | r2scan+rvv10 | 600 | N4 | 20.013 | 9 | −36.10137 | 0.050 | 0.0315 |
| VASP | r2scan+rvv10 | 600 | N4 | 20.013 | 39 | −36.10162 | −0.013 | 0.0309 |
| VASP | r2scan+rvv10 (spin) | 500 | Co4S8 | 14.048 | 6 | −124.21548 |  | 0.1117 |
| VASP | r2scan+rvv10 (spin) | 600 | Co4S8 | 13.936 | 8 | −124.44558 | −0.133 | 0.0024 |
| VASP | r2scan+rvv10 | 500 | Co4S8 | 13.936 | 15 | −122.86960 |  | 0.4805 |
| VASP | r2scan+rvv10 (spin) | 500 | Co4S8 | 13.936 | 15 | −124.26033 |  | 0.0087 |
| VASP | r2scan+rvv10 (spin) | 500 | Co4S8 | 13.936 | 35 | −123.89811 |  | 0.2230 |
| VASP | r2scan+rvv10 (spin) | 500 | Co8S16 | 13.936 | 14 | −247.52652 |  | 0.1661 |
| VASP | r2scan+rvv10 (spin) | 500 | Co4S8 | 15.904 | 15 | −123.17196 |  | 0.5692 |
| VASP | r2scan+rvv10 (spin) | 500 | Co4S8 | 15.904 | 35 | −122.94404 |  | 0.7865 |
| VASP | r2scan+rvv10 (spin) | 500 | Co8S16 | 15.904 | 14 | −245.49771 |  | 0.5602 |
| VASP | r2scan+rvv10 (spin) | 600 | Co4S8 | 13.936 | 22 | −124.42160 | −0.118 | 0.0097 |
| VASP | r2scan+rvv10 (spin) | 500 | Sn2O4 | 12.091 | 15 | −83.33456 |  | 0.0493 |
| VASP | r2scan+rvv10 | 600 | Sn2O4 | 12.022 | 12 | −83.33614 | −0.017 | 0.0026 |
| VASP | r2scan+rvv10 | 600 | Sn2O4 | 12.022 | 42 | −83.34061 | 0.068 | 0.0047 |
| VASP | r2scan+rvv10 (spin) | 500 | Co4S6O24 | 12.413 | 4 | −284.83486 |  | 0.7709 |
| VASP | r2scan+rvv10 (spin) | 600 | Co4S6O24 | 12.573 | 4 | −286.02708 | 0.018 | 0.0254 |
| VASP | r2scan+rvv10 (spin) | 600 | Co4S6O24 | 12.573 | 13 | −286.02690 | −0.108 | 0.0249 |
| VASP | r2scan+rvv10 | 500 | Co4S6O24 | 12.573 | 6 | −282.85403 |  | 1.0665 |
| VASP | r2scan+rvv10 (spin) | 500 | Co4S6O24 | 12.573 | 6 | −285.72194 |  | 0.0280 |
| VASP | r2scan+rvv10 (spin) | 500 | Co4S6O24 | 12.573 | 6 | −285.71690 |  | 0.0671 |
| VASP | r2scan+rvv10 (spin) | 500 | Co4S6O24 | 12.573 | 6 | −285.86863 |  | 0.0945 |
| VASP | r2scan+rvv10 (spin) | 500 | Co4S6O24 | 12.573 | 6 | −285.86251 |  | 0.0787 |
| VASP | r2scan+rvv10 | 600 | Co4S6O24 | 11.500 | 4 | −284.59204 | −0.064 | 0.0124 |
| VASP | r2scan+rvv10 (spin) | 600 | Co4S6O24 | 12.573 | 13 | −286.17321 | −0.264 | 0.0906 |
| VASP | r2scan+rvv10 | 600 | Co4S6O24 | 11.500 | 13 | −284.59343 | −0.111 | 0.0126 |
| VASP | r2scan+rvv10 (spin) | 500 | Sn4S6O24 | 15.006 | 4 | −332.94547 |  | 0.1869 |
| VASP | r2scan+rvv10 | 600 | Sn4S6O24 | 13.463 | 4 | −333.37970 | −0.091 | 0.0116 |
| VASP | r2scan+rvv10 | 600 | Sn4S6O24 | 13.383 | 4 | −333.38032 | 0.046 | 0.0088 |
| VASP | r2scan+rvv10 | 600 | Sn4S6O24 | 13.383 | 14 | −333.38139 | −0.006 | 0.0095 |
| VASP | r2scan+rvv10 (spin) | 500 | Sn12O24 | 12.013 | 6 | −499.65001 |  | 0.0407 |
| VASP | r2scan+rvv10 | 600 | Sn12O24 | 11.934 | 6 | −499.66321 | 0.078 | 0.0116 |
| VASP | r2scan+rvv10 | 600 | Sn12O24 | 11.934 | 18 | −499.67824 | 0.055 | 0.0099 |
| VASP | r2scan+rvv10 (spin) | 500 | Co6O8 | 9.299 | 8 | −144.51949 |  | 2.2660 |
| VASP | r2scan+rvv10 (spin) | 600 | Co6O8 | 10.118 | 8 | −146.25480 | 0.185 | 0.0131 |
| VASP | r2scan+rvv10 | 500 | Co6O8 | 10.118 | 10 | −143.60257 |  | 1.1182 |
| VASP | r2scan+rvv10 (spin) | 500 | Co6O8 | 10.118 | 10 | −146.04806 |  | 0.0363 |
| VASP | r2scan+rvv10 (spin) | 500 | Co6O8 | 10.118 | 10 | −147.43655 |  | 2.3383 |
| VASP | r2scan+rvv10 (spin) | 500 | Co6O8 | 10.118 | 18 | −146.40440 |  | 0.2384 |
| VASP | r2scan+rvv10 (spin) | 500 | Co6O8 | 10.118 | 10 | −146.95615 |  | 0.2583 |
| VASP | r2scan+rvv10 (spin) | 600 | Co6O8 | 9.227 | 8 | −149.39806 | 0.237 | 0.0001 |
| VASP | r2scan+rvv10 | 500 | Co6O8 | 9.227 | 8 | −145.11274 |  | 0.6344 |
| VASP | r2scan+rvv10 (spin) | 500 | Co6O8 | 9.227 | 8 | −149.16193 |  | 0.0010 |
| VASP | r2scan+rvv10 (spin) | 500 | Co6O8 | 9.227 | 8 | −149.19754 |  | 0.0037 |
| VASP | r2scan+rvv10 (spin) | 500 | Co12O16 | 9.227 | 8 | −298.32413 |  | 0.0507 |
| VASP | r2scan+rvv10 (spin) | 500 | Co6O8 | 10.530 | 10 | −145.31103 |  | 1.7667 |
| VASP | r2scan+rvv10 (spin) | 500 | Co6O8 | 10.530 | 10 | −145.94015 |  | 1.8756 |
| VASP | r2scan+rvv10 (spin) | 500 | Co6O8 | 10.530 | 18 | −145.72201 |  | 1.2954 |
| VASP | r2scan+rvv10 (spin) | 600 | Co6O8 | 9.227 | 16 | −149.43179 | −0.048 | 0.0045 |
| VASP | r2scan+rvv10 (spin) | 500 | Sn2S2O10 | 13.141 | 12 | −143.69741 |  | 0.1630 |
| VASP | r2scan+rvv10 | 600 | Sn2S2O10 | 12.905 | 10 | −143.76325 | 0.211 | 0.0308 |
| VASP | r2scan+rvv10 | 600 | Sn2S2O10 | 12.905 | 44 | −143.76406 | 0.198 | 0.0311 |
